# Searches of neighbouring compositions: Zn5SbSe4SCl3

DFT here is VASP in r²SCAN+rVV10. “The potential” is a learned interatomic potential.

Zn5Se3SCl2, as DFT relaxed it:
Pm; a 7.838, b 3.945, c 15.855, α 90.0, β 90.0, γ 90.0
Zn 1b 0.980 0.500 0.999
Zn 1b 0.977 0.500 0.346
Zn 1b 0.988 0.500 0.651
Zn 1a 0.726 0.000 0.823
Zn 1a 0.736 0.000 0.180
Zn 1b 0.476 0.500 0.002
Zn 1b 0.480 0.500 0.354
Zn 1b 0.468 0.500 0.650
Zn 1a 0.229 0.000 0.817
Zn 1a 0.220 0.000 0.182
Se 1b 0.727 0.500 0.733
Se 1a 0.981 0.000 0.909
Se 1b 0.731 0.500 0.089
Se 1a 0.475 0.000 0.911
Se 1a 0.479 0.000 0.266
Se 1b 0.225 0.500 0.092
S 1a 0.977 0.000 0.266
S 1b 0.229 0.500 0.736
Cl 1a 0.988 0.000 0.574
Cl 1b 0.733 0.500 0.429
Cl 1a 0.469 0.000 0.572
Cl 1b 0.223 0.500 0.427
Zn has 4 Se/S/Cl at 2.32–2.44 Å.

The relaxation of Zn5Se3SCl2 on the coarser k-mesh, printed by the script:
step   energy/eV  volume/Å³  force/(eV/Å)  pressure/GPa  cycles
   1  -229.98534    493.876         0.094         0.054      10
   2  -229.95701    503.811         0.104        -0.742      18
   3  -230.00629    490.989        0.0284         0.097      16
   4  -230.00548    488.724        0.0085         0.343      12
   5   -230.0067    490.298        0.0052         0.159      13

VASP's OSZICAR for Zn5Se3SCl2, on the final 6×3×2 k-mesh:
       N       E                     dE             d eps       ncg     rms          rms(c)
DAV:   1    -0.230573628488E+03   -0.23057E+03   -0.54717E+00  6632   0.334E+01    0.300E+00
DAV:   2    -0.230415690547E+03    0.15794E+00   -0.11576E+00  5968   0.341E+01    0.150E+00
DAV:   3    -0.230438663980E+03   -0.22973E-01   -0.29261E-01  6096   0.140E+01    0.806E-01
DAV:   4    -0.230438522212E+03    0.14177E-03   -0.65367E-02  5960   0.888E+00    0.321E-01
DAV:   5    -0.230439403966E+03   -0.88175E-03   -0.21155E-02  6856   0.338E+00    0.101E-01
DAV:   6    -0.230439602548E+03   -0.19858E-03   -0.93660E-03  5688   0.209E+00    0.550E-02
DAV:   7    -0.230439550486E+03    0.52062E-04   -0.13339E-03  5928   0.931E-01    0.198E-02
DAV:   8    -0.230439535058E+03    0.15427E-04   -0.40881E-04  6544   0.386E-01    0.202E-02
DAV:   9    -0.230439489915E+03    0.45143E-04   -0.12278E-04  5600   0.252E-01    0.582E-03
DAV:  10    -0.230439480747E+03    0.91678E-05   -0.82426E-06  2768   0.892E-02    0.332E-03
DAV:  11    -0.230439481792E+03   -0.10451E-05   -0.50810E-06  2696   0.573E-02
   1 F= -.23043948E+03 E0= -.23043948E+03  d E =-.851373E-15

Zn5SbS5Cl3, as DFT relaxed it:
Cm; a 13.979, b 3.795, c 12.284, α 90.0, β 101.5, γ 90.0
Zn 2a 0.554 0.000 0.492
Zn 2a 0.882 0.500 0.224
Zn 2a 0.815 0.000 0.469
Zn 2a 0.620 0.500 0.255
Zn 2a 0.915 0.000 0.976
Sb 2a 0.917 0.500 0.742
S 2a 0.956 0.000 0.169
S 2a 0.654 0.000 0.366
S 2a 0.802 0.000 0.654
S 2a 0.832 0.500 0.897
S 2a 0.890 0.500 0.415
Cl 2a 0.583 0.500 0.603
Cl 2a 0.547 0.500 0.889
Cl 2a 0.722 0.500 0.131
Zn has 4 S/Cl at 2.29–2.35 Å; Sb has 3 S at 2.45–2.58 Å.

The relaxation of Zn5SbS5Cl3 on the coarser k-mesh, printed by the script:
step   energy/eV  volume/Å³  force/(eV/Å)  pressure/GPa  cycles
   1  -137.74271    321.253        0.2216         -0.23      13
   2  -137.73642    314.869        0.2245         0.581      17
   3  -137.75487    319.267        0.0187         0.107      19

VASP's OSZICAR for Zn5SbS5Cl3, on the final 6×4×2 k-mesh:
       N       E                     dE             d eps       ncg     rms          rms(c)
DAV:   1    -0.137815874112E+03   -0.13782E+03   -0.45198E+00  8912   0.403E+01    0.297E+00
DAV:   2    -0.137760025064E+03    0.55849E-01   -0.71816E-01  8552   0.238E+01    0.198E+00
DAV:   3    -0.137761483920E+03   -0.14589E-02   -0.16640E-01  9056   0.596E+00    0.760E-01
DAV:   4    -0.137761558065E+03   -0.74144E-04   -0.43387E-02  8064   0.562E+00    0.311E-01
DAV:   5    -0.137761126142E+03    0.43192E-03   -0.88188E-03  7448   0.346E+00    0.121E-01
DAV:   6    -0.137761146307E+03   -0.20166E-04   -0.27282E-03  8440   0.168E+00    0.641E-02
DAV:   7    -0.137761167578E+03   -0.21271E-04   -0.95430E-04  8488   0.606E-01    0.257E-02
DAV:   8    -0.137761147293E+03    0.20285E-04   -0.14513E-04  8088   0.320E-01    0.102E-02
DAV:   9    -0.137761153157E+03   -0.58643E-05   -0.35662E-05  7152   0.104E-01    0.524E-03
DAV:  10    -0.137761152206E+03    0.95176E-06   -0.51631E-06  3808   0.737E-02
   1 F= -.13776115E+03 E0= -.13776115E+03  d E =-.433219E-18

Zn5SbSe5Cl3, as DFT relaxed it:
P1; a 3.944, b 6.464, c 13.838, α 86.3, β 90.0, γ 90.0
Zn 0.335 0.539 0.324
Zn 0.335 0.026 0.165
Zn 0.835 0.488 0.577
Zn 0.334 0.419 0.830
Zn 0.836 0.022 0.407
Sb 0.834 0.882 0.786
Se 0.834 0.566 0.910
Se 0.835 0.647 0.411
Se 0.334 0.579 0.665
Se 0.334 0.052 0.886
Se 0.335 0.161 0.323
Cl 0.334 0.673 0.166
Cl 0.835 0.145 0.091
Cl 0.834 0.128 0.562
Zn has 4 Se/Cl at 2.28–2.48 Å; Sb has 3 Se at 2.57–2.68 Å.

The relaxation of Zn5SbSe5Cl3 on the coarser k-mesh, printed by the script:
step   energy/eV  volume/Å³  force/(eV/Å)  pressure/GPa  cycles
   1  -168.10388    351.725        0.1546         0.158      12
   2  -168.09564    358.795        0.1594        -0.358      17
   3  -168.10649     352.53        0.0832        -0.015      12
   4  -168.09773     352.38        0.1142         0.064      13
   5  -168.10925    352.032        0.0085          0.07      12

VASP's OSZICAR for Zn5SbSe5Cl3, on the final 6×4×2 k-mesh:
       N       E                     dE             d eps       ncg     rms          rms(c)
DAV:   1    -0.168177346113E+03   -0.16818E+03   -0.36152E+00  8704   0.343E+01    0.234E+00
DAV:   2    -0.168141790632E+03    0.35555E-01   -0.48261E-01  8448   0.181E+01    0.144E+00
DAV:   3    -0.168149746390E+03   -0.79558E-02   -0.13370E-01  9032   0.428E+00    0.497E-01
DAV:   4    -0.168149659274E+03    0.87116E-04   -0.21377E-02  8192   0.368E+00    0.185E-01
DAV:   5    -0.168149535028E+03    0.12425E-03   -0.45091E-03  8080   0.195E+00    0.876E-02
DAV:   6    -0.168149493237E+03    0.41791E-04   -0.11689E-03  8456   0.807E-01    0.382E-02
DAV:   7    -0.168149433871E+03    0.59365E-04   -0.29365E-04  7920   0.348E-01    0.121E-02
DAV:   8    -0.168149440207E+03   -0.63356E-05   -0.61033E-05  6816   0.189E-01    0.547E-03
DAV:   9    -0.168149442768E+03   -0.25610E-05   -0.10293E-05  4552   0.649E-02
   1 F= -.16814944E+03 E0= -.16814944E+03  d E =-.896725E-22

SbSeCl, as DFT relaxed it:
Pnma; a 8.386, b 4.043, c 9.296, α 90.0, β 90.0, γ 90.0
Sb 4c 0.181 0.750 0.081
Se 4c 0.973 0.250 0.166
Cl 4c 0.654 0.750 0.068
Sb has 5 Se/Cl at 2.64–2.81 Å.

The relaxation of SbSeCl on the coarser k-mesh, printed by the script:
step   energy/eV  volume/Å³  force/(eV/Å)  pressure/GPa  cycles
   1  -188.17869    392.531        0.1102        -0.463      10
   2  -188.21314    384.726        0.1143        -0.275      10
   3  -188.27037    372.791        0.1181        -0.062      12
   4  -188.31535    365.466        0.1294         0.062      12
   5  -188.35934     359.04         0.145          0.17      12
   6  -188.40367    352.965        0.1894         0.288      12
   7  -188.44892    346.765        0.2401         0.419      12
   8  -188.49376    340.288         0.296         0.567      12
   9  -188.53509    333.595        0.3561         0.756      12
  10  -188.57215    326.574        0.4126          0.94      12
  11  -188.60151    319.499        0.4494         1.118      12
  12  -188.62342    314.887        0.4692         1.078      10
  13  -188.64853    315.004        0.4696         0.854      11
  14  -188.68355    313.405        0.3827         0.568      13
  15  -188.72201    314.909        0.3649         0.517      10
  16  -188.76802    320.307        0.1575        -0.039      11
  17  -188.78658    317.438        0.1244          0.15      12
  18  -188.79311    316.246        0.0483        -0.132      12
  19  -188.79394    315.209        0.0078        -0.006       9
  20  -188.79404    315.146        0.0121         0.032      10

VASP's OSZICAR for SbSeCl, on the final 6×3×3 k-mesh:
       N       E                     dE             d eps       ncg     rms          rms(c)
DAV:   1    -0.188792754423E+03   -0.18879E+03   -0.30207E+00  4088   0.153E+01    0.198E+00
DAV:   2    -0.188796589346E+03   -0.38349E-02   -0.21264E-01  4392   0.706E+00    0.136E+00
DAV:   3    -0.188805768441E+03   -0.91791E-02   -0.57731E-02  4840   0.185E+00    0.427E-01
DAV:   4    -0.188805948475E+03   -0.18003E-03   -0.50196E-03  4496   0.877E-01    0.183E-01
DAV:   5    -0.188805866711E+03    0.81764E-04   -0.87957E-04  4712   0.341E-01    0.606E-02
DAV:   6    -0.188805874066E+03   -0.73553E-05   -0.48994E-05  2664   0.966E-02    0.242E-02
DAV:   7    -0.188805850286E+03    0.23780E-04   -0.24416E-05  2616   0.612E-02    0.367E-03
DAV:   8    -0.188805851451E+03   -0.11654E-05   -0.34524E-06  1792   0.519E-02
   1 F= -.18880585E+03 E0= -.18880585E+03  d E =-.199844E-21

Sb4S5Cl2, as DFT relaxed it:
Pnma; a 10.711, b 9.512, c 11.179, α 90.0, β 90.0, γ 90.0
Sb 4c 0.451 0.750 0.508
Sb 4c 0.453 0.250 0.056
Sb 8d 0.725 0.537 0.325
S 8d 0.489 0.944 0.654
S 8d 0.678 0.550 0.011
S 4c 0.319 0.250 0.536
Cl 4c 0.483 0.750 0.165
Cl 4c 0.278 0.250 0.240
Sb has 3 or 4 S/Cl at 2.46–2.88 Å.

The relaxation of Sb4S5Cl2 on the coarser k-mesh, printed by the script:
step   energy/eV  volume/Å³  force/(eV/Å)  pressure/GPa  cycles
   1  -629.44039   1263.497        0.1144        -0.984      10
   2  -629.57029       1242        0.1172        -0.831      11
   3  -629.70174   1221.454         0.102        -0.651      11
   4  -629.81988   1196.243        0.0631        -0.411      11
   5   -629.8778   1175.074        0.0354        -0.145      10
   6  -629.88743   1158.182        0.0174         0.079      11
   7  -629.88892   1159.328         0.012         0.061      10
   8  -629.89122   1162.395        0.0064         0.065      10
   9  -630.29977   1162.395        0.1008        -0.109      11
  10  -630.32531   1139.671        0.1072         0.216      11
  11  -630.35656    1137.79        0.0306          0.07      11
  12  -630.36092   1139.016        0.0077         0.049      10

VASP's OSZICAR for Sb4S5Cl2, on the final 3×2×2 k-mesh:
       N       E                     dE             d eps       ncg     rms          rms(c)
DAV:   1    -0.630276632440E+03   -0.63028E+03   -0.12368E+01  7224   0.223E+01    0.435E+00
DAV:   2    -0.630328241090E+03   -0.51609E-01   -0.78512E-01  7216   0.106E+01    0.320E+00
DAV:   3    -0.630361811629E+03   -0.33571E-01   -0.23313E-01  7472   0.384E+00    0.640E-01
DAV:   4    -0.630359992290E+03    0.18193E-02   -0.39867E-02  7096   0.250E+00    0.345E-01
DAV:   5    -0.630359867201E+03    0.12509E-03   -0.93333E-03  7616   0.751E-01    0.214E-01
DAV:   6    -0.630359842553E+03    0.24648E-04   -0.19739E-03  7176   0.419E-01    0.918E-02
DAV:   7    -0.630359771291E+03    0.71262E-04   -0.24510E-04  5632   0.219E-01    0.203E-02
DAV:   8    -0.630359769448E+03    0.18434E-05   -0.49648E-05  3432   0.880E-02
   1 F= -.63035977E+03 E0= -.63035977E+03  d E =-.555164E-15

SbCl3, as DFT relaxed it:
Pnma; a 7.940, b 9.107, c 6.252, α 90.0, β 90.0, γ 90.0
Sb 4c 0.520 0.750 0.979
Cl 8d 0.679 0.435 0.132
Cl 4c 0.563 0.250 0.656
Sb has 3 Cl at 2.37–2.41 Å.

The relaxation of SbCl3 on the coarser k-mesh, printed by the script:
step   energy/eV  volume/Å³  force/(eV/Å)  pressure/GPa  cycles
   1  -187.33546    500.882        0.0532         -0.59       8
   2  -187.37444    490.927         0.056        -0.474      10
   3  -187.44831    473.109        0.0439        -0.295      12
   4  -187.49864    455.904        0.0671        -0.136      12
   5  -187.50266    450.849        0.0373          0.04      10
   6  -187.50349    452.065        0.0059         0.063       9

VASP's OSZICAR for SbCl3, on the final 4×3×3 k-mesh:
       N       E                     dE             d eps       ncg     rms          rms(c)
DAV:   1    -0.187476644486E+03   -0.18748E+03   -0.38413E+00  3920   0.154E+01    0.293E+00
DAV:   2    -0.187495991235E+03   -0.19347E-01   -0.30438E-01  4288   0.625E+00    0.198E+00
DAV:   3    -0.187504422186E+03   -0.84310E-02   -0.55239E-02  4592   0.240E+00    0.278E-01
DAV:   4    -0.187504336938E+03    0.85248E-04   -0.67488E-03  4240   0.877E-01    0.216E-01
DAV:   5    -0.187504359512E+03   -0.22574E-04   -0.76969E-04  4464   0.250E-01    0.175E-01
DAV:   6    -0.187504336129E+03    0.23383E-04   -0.50808E-05  2968   0.703E-02    0.812E-02
DAV:   7    -0.187504289234E+03    0.46896E-04   -0.72830E-05  3176   0.645E-02    0.168E-02
DAV:   8    -0.187504286623E+03    0.26104E-05   -0.33627E-06  1816   0.566E-02
   1 F= -.18750429E+03 E0= -.18750429E+03  d E =-.106150E-23

The lowest states of the two searches for Zn4SbSe4SCl, in the potential:
group  atoms  Å³/atom  meV/atom
P1        22    23.68       0.0
Pm        22    23.67       0.3
Pm        22    23.68       0.7
Cm        22    23.68       1.0
Cm        22    23.68       1.2
Cm        22    23.70       1.4
P1        22    23.44      17.3
P1        22    23.21      17.5
P1        22    23.20      17.5
P1        22    23.22      18.0
P1        22    23.22      18.2
P1        22    23.22      18.2

The lowest of them:
P1; a 3.919, b 6.783, c 19.614, α 92.4, β 90.0, γ 90.0
Zn 0.015 0.292 0.809
Zn 0.013 0.614 0.485
Zn 0.014 0.978 0.647
Zn 0.512 0.773 0.327
Zn 0.515 0.856 0.815
Zn 0.513 0.121 0.478
Zn 0.514 0.462 0.653
Zn 0.013 0.246 0.313
Sb 0.017 0.974 0.119
Sb 0.519 0.465 0.078
Se 0.514 0.811 0.691
Se 0.013 0.592 0.361
Se 0.517 0.091 0.032
Se 0.013 0.959 0.523
Se 0.018 0.556 0.994
Se 0.015 0.994 0.869
Se 0.513 0.453 0.529
Se 0.018 0.294 0.190
S 0.014 0.306 0.691
S 0.513 0.107 0.359
Cl 0.515 0.488 0.841
Cl 0.517 0.778 0.211
Zn has 4 Se/S/Cl at 2.29–2.56 Å; Sb has 3 Se at 2.53–2.74 Å.

The lowest states of the two searches for Zn4SbSe3SCl3, in the potential:
group  atoms  Å³/atom  meV/atom
P1        12    25.71       0.0
Pc        24    25.64       2.3
P1        24    25.92       5.0
P1        24    25.93       5.0
P1        24    25.91       5.2
P1        24    25.93       5.3
Cm        24    25.26      16.1
Cm        24    25.32      17.4
Cm        24    25.33      17.7
Cm        24    25.34      18.0
Cm        24    25.21      19.1
Cm        24    25.30      20.1

The lowest of them:
P1; a 6.219, b 6.507, c 7.628, α 89.4, β 88.5, γ 89.9
Zn 0.017 0.065 0.778
Zn 0.520 0.227 0.029
Zn 0.020 0.568 0.028
Zn 0.019 0.065 0.278
Sb 0.541 0.690 0.332
Se 0.627 0.590 0.012
Se 0.126 0.709 0.306
Se 0.626 0.078 0.307
S 0.143 0.229 0.022
Cl 0.136 0.230 0.529
Cl 0.137 0.733 0.772
Cl 0.648 0.078 0.775
Zn has 4 Se/S/Cl at 2.29–2.46 Å; Sb has 3 Se at 2.57–2.59 Å.

The lowest of them:
Cm; a 12.904, b 3.911, c 18.758, α 90.0, β 107.6, γ 90.0
Zn 2a 0.025 0.000 0.244
Zn 2a 0.710 0.000 0.143
Zn 2a 0.074 0.000 0.951
Zn 2a 0.914 0.500 0.551
Zn 2a 0.823 0.500 0.334
Zn 2a 0.898 0.500 0.049
Zn 2a 0.270 0.500 0.873
Sb 2a 0.073 0.000 0.736
Se 2a 0.094 0.500 0.644
Se 2a 0.082 0.500 0.875
Se 2a 0.037 0.500 0.171
Se 2a 0.281 0.000 0.794
Se 2a 0.848 0.000 0.265
Se 2a 0.721 0.500 0.070
S 2a 0.412 0.500 0.984
Cl 2a 0.963 0.500 0.444
Cl 2a 0.820 0.000 0.558
Cl 2a 0.160 0.000 0.358
Zn has 4 Se/S/Cl at 2.28–2.48 Å; Sb has 3 Se at 2.57–2.68 Å.

The lowest states of the two searches for Zn5SbSe5Cl3, in the potential:
group  atoms  Å³/atom  meV/atom
Pm        14    25.12       0.0
Cm        14    25.56       3.6
Pm        28    25.36      10.9
Cm        14    25.21      11.1
Cm        28    25.38      13.9
Cm        14    25.85      15.6
P1        14    25.54      21.1
P1        28    25.55      22.6
P1        14    25.56      22.8
P1        28    25.60      25.7
P1        14    25.78      27.1
P1        14    25.77      27.2

The lowest of them:
P1; a 3.927, b 6.465, c 13.886, α 93.8, β 90.0, γ 90.0
Zn 0.666 0.461 0.325
Zn 0.666 0.971 0.164
Zn 0.165 0.514 0.578
Zn 0.665 0.582 0.829
Zn 0.166 0.978 0.407
Sb 0.164 0.119 0.786
Se 0.164 0.434 0.909
Se 0.166 0.354 0.412
Se 0.665 0.419 0.666
Se 0.664 0.951 0.885
Se 0.666 0.839 0.323
Cl 0.667 0.325 0.167
Cl 0.166 0.852 0.090
Cl 0.166 0.873 0.562
Zn has 4 Se/Cl at 2.29–2.48 Å; Sb has 3 Se at 2.56–2.67 Å.

The lowest states of the two searches for Zn5SbS5Cl3, in the potential:
group  atoms  Å³/atom  meV/atom
Cm        14    22.95       0.0
Cm        14    23.19       6.3
P1        14    22.55      12.9
P1        28    22.53      17.0
P1        28    23.00      21.6
Cm        28    23.26      22.8
Cm        28    22.76      23.5
Cm        14    22.80      33.5
Pm        28    23.39      33.9
Pm        14    23.41      35.1
Cm        14    22.61      38.8
P1        14    21.90      39.4

The lowest of them:
P1; a 3.801, b 7.266, c 12.304, α 78.7, β 90.0, γ 74.9
Zn 0.387 0.169 0.506
Zn 0.561 0.820 0.776
Zn 0.126 0.689 0.531
Zn 0.822 0.297 0.745
Zn 0.027 0.890 0.025
Sb 0.527 0.889 0.259
S 0.986 0.969 0.832
S 0.287 0.366 0.634
S 0.140 0.662 0.345
S 0.611 0.720 0.104
S 0.551 0.839 0.585
Cl 0.859 0.224 0.395
Cl 0.897 0.150 0.113
Cl 0.720 0.501 0.869
Zn has 4 S/Cl at 2.29–2.36 Å; Sb has 3 S at 2.43–2.57 Å.

The lowest states of the two searches for Zn5SbSe3S2Cl3, in the potential:
group  atoms  Å³/atom  meV/atom
P1        28    24.39       0.0
P1        28    24.45       0.2
P1        14    23.19       0.6
P1        14    23.18       0.6
P1        14    23.13       0.7
P1        28    24.51       1.0
P1        14    23.18       1.1
P1        14    23.17       1.1
P1        14    24.32       1.4
P1        14    23.17       1.4
P1        14    23.27       1.9
P1        14    23.16       2.0

The lowest of them:
P1; a 3.805, b 13.294, c 14.091, α 106.1, β 93.8, γ 91.2
Zn 0.400 0.395 0.734
Zn 0.002 0.967 0.236
Zn 0.563 0.431 0.461
Zn 0.085 0.185 0.465
Zn 0.532 0.687 0.246
Zn 0.383 0.879 0.742
Zn 0.016 0.463 0.236
Zn 0.548 0.934 0.464
Zn 0.095 0.685 0.474
Zn 0.523 0.183 0.234
Sb 0.923 0.125 0.842
Sb 0.956 0.584 0.958
Se 0.483 0.003 0.148
Se 0.912 0.930 0.852
Se 0.440 0.662 0.874
Se 0.498 0.508 0.153
Se 0.929 0.394 0.842
Se 0.459 0.188 0.969
S 0.574 0.249 0.405
S 0.038 0.002 0.407
S 0.582 0.752 0.416
S 0.056 0.502 0.408
Cl 0.021 0.770 0.194
Cl 0.609 0.485 0.630
Cl 0.210 0.227 0.631
Cl 0.015 0.270 0.187
Cl 0.445 0.980 0.629
Cl 0.176 0.716 0.641
Zn has 4 Se/S/Cl at 2.27–2.53 Å; Sb has 3 Se at 2.59–2.63 Å.

The lowest states of the two searches for ZnSbSe2Cl, in the potential:
group  atoms  Å³/atom  meV/atom
P21/c     20    25.83       0.0
P-1       20    26.04       1.3
C2/m      20    26.04       1.3
Pm        20    25.92       2.2
P21/c     20    26.22       2.6
P21/c     20    26.22       2.6
P21/c     20    23.65       5.3
P21/c     20    23.65       5.3
C2/m      20    26.19       5.7
Pm        20    25.79       6.0
Pm        20    25.79       6.0
Cm        20    25.91       6.7

The lowest of them:
P21/c; a 3.916, b 20.259, c 6.513, α 90.0, β 90.0, γ 90.0
Zn 4e 0.997 0.614 0.007
Sb 4e 0.498 0.652 0.461
Se 4e 0.998 0.584 0.643
Se 4e 0.498 0.564 0.173
Cl 4e 0.998 0.719 0.142
Zn has 4 Se/Cl at 2.29–2.46 Å; Sb has 3 Se at 2.60–2.68 Å.

The lowest states of the two searches for Zn2SbSe3Cl, in the potential:
group  atoms  Å³/atom  meV/atom
P1        28    24.61       0.0
P1        28    24.60       0.1
P1        28    24.64       0.3
P1        28    24.64       0.5
P1        28    24.63       1.3
P1        28    24.64       1.4
Pm         7    24.85       6.0
P1        28    25.28       7.1
Cm        21    25.52       8.7
C2        14    24.94       9.0
P1        63    25.16      13.1
P21       14    25.83      16.4

The lowest of them:
P1; a 3.968, b 3.978, c 43.743, α 87.5, β 87.7, γ 90.0
Zn 0.298 0.402 0.346
Zn 0.512 0.744 0.853
Zn 0.682 0.343 0.600
Zn 0.895 0.994 0.111
Zn 0.367 0.482 0.176
Zn 0.176 0.811 0.665
Zn 0.769 0.847 0.411
Zn 0.839 0.950 0.241
Sb 0.976 0.953 0.933
Sb 0.372 0.273 0.745
Sb 0.432 0.776 0.030
Sb 0.232 0.581 0.492
Se 0.409 0.123 0.079
Se 0.881 0.487 0.143
Se 0.681 0.827 0.631
Se 0.783 0.373 0.378
Se 0.999 0.611 0.883
Se 0.353 0.966 0.208
Se 0.041 0.296 0.695
Se 0.255 0.956 0.442
Se 0.466 0.570 0.955
Se 0.942 0.156 0.007
Se 0.722 0.930 0.515
Se 0.001 0.762 0.768
Cl 0.196 0.353 0.571
Cl 0.309 0.914 0.318
Cl 0.528 0.241 0.824
Cl 0.827 0.437 0.268
Zn has 4 Se/Cl at 2.30–2.49 Å; Sb has 3 Se at 2.61–2.66 Å.

The lowest states of the two searches for Zn5Se3SCl2, in the potential:
group  atoms  Å³/atom  meV/atom
Pm        22    22.45       0.0
Pm        22    22.46       0.0
Pmm2      11    22.45       0.0
Pmm2      11    22.45       0.0
C2        22    22.45       0.1
Pmm2      22    22.45       0.6
Amm2      22    22.45       0.7
Amm2      22    22.45       0.7
Pmm2      22    22.45       0.7
Pmm2      22    22.44       0.7
Amm2      22    22.44       0.8
Pm        22    22.44       0.8

The lowest of them:
Pm; a 7.816, b 3.906, c 16.180, α 90.0, β 90.0, γ 90.0
Zn 1b 0.020 0.500 0.999
Zn 1b 0.023 0.500 0.345
Zn 1b 0.013 0.500 0.653
Zn 1a 0.273 0.000 0.824
Zn 1a 0.265 0.000 0.179
Zn 1b 0.523 0.500 0.002
Zn 1b 0.521 0.500 0.352
Zn 1b 0.531 0.500 0.652
Zn 1a 0.770 0.000 0.819
Zn 1a 0.780 0.000 0.180
Se 1b 0.273 0.500 0.735
Se 1a 0.019 0.000 0.910
Se 1b 0.269 0.500 0.089
Se 1a 0.525 0.000 0.912
Se 1a 0.521 0.000 0.264
Se 1b 0.775 0.500 0.091
S 1a 0.023 0.000 0.264
S 1b 0.771 0.500 0.737
Cl 1a 0.012 0.000 0.576
Cl 1b 0.268 0.500 0.427
Cl 1a 0.532 0.000 0.574
Cl 1b 0.777 0.500 0.425
Zn has 4 Se/S/Cl at 2.32–2.44 Å.

The lowest states of the two searches for ZnSb2Se4, in the potential:
group  atoms  Å³/atom  meV/atom
P-1       28    26.10       0.0
P1        56    26.02       2.2
P1        28    25.93       4.9
C2        14    25.74       5.2
C2        14    25.74       5.2
C2        14    25.59       5.8
P1        14    25.93       6.1
P21/c     28    26.94       6.9
P21/c     28    26.94       6.9
P1        28    25.86       7.0
C2/m       7    24.84       7.1
P21       14    25.74       7.7

The lowest of them:
P-1; a 7.391, b 8.070, c 12.932, α 81.1, β 84.1, γ 73.9
Zn 2i 0.397 0.770 0.535
Zn 2i 0.097 0.220 0.035
Sb 2i 0.617 0.570 0.138
Sb 2i 0.849 0.373 0.633
Sb 2i 0.578 0.076 0.125
Sb 2i 0.900 0.868 0.621
Se 2i 0.136 0.253 0.844
Se 2i 0.691 0.596 0.936
Se 2i 0.180 0.569 0.570
Se 2i 0.620 0.680 0.668
Se 2i 0.155 0.754 0.830
Se 2i 0.701 0.089 0.930
Se 2i 0.186 0.058 0.574
Se 2i 0.597 0.190 0.656
Zn has 4 Se at 2.39–2.54 Å; Sb has 3 or 5 Se at 2.59–2.99 Å.

The lowest states of the two searches for SbSeCl, in the potential:
group  atoms  Å³/atom  meV/atom
Cc        24    25.50       0.0
Pnma      12    25.20       0.4
Pnma      12    25.20       0.4
P21/c     24    25.50       0.4
Pnma      12    26.46       4.6
Pnma      12    26.46       4.6
C2/m      12    26.16       6.0
P1        24    26.61      10.7
P1        48    26.09      12.1
P1        48    26.06      12.1
P1        48    26.16      13.4
P1        24    26.79      17.0

The lowest of them:
Cc; a 8.078, b 18.478, c 8.201, α 90.0, β 90.2, γ 90.0
Sb 4a 0.757 0.409 0.706
Sb 4a 0.505 0.168 0.833
Sb 4a 0.501 0.338 0.316
Sb 4a 0.254 0.423 0.681
Se 4a 0.750 0.205 0.041
Se 4a 0.501 0.459 0.481
Se 4a 0.754 0.290 0.532
Se 4a 0.003 0.459 0.480
Cl 4a 0.241 0.089 0.668
Cl 4a 0.516 0.338 0.854
Cl 4a 0.487 0.158 0.364
Cl 4a 0.760 0.092 0.650
Sb has 3 or 5 Se/Cl at 2.58–2.92 Å.
